# A search for non-collinear orders for F2-1: Fe5Ni4O2F14

Its self-consistent runs, the preliminary ones and those for corrections included. Energies and band edges depend on the cutoff and k-points, and different programs and functionals share no zero. A gap that is reported also takes in k-points off these meshes
| Program | Functional | Cutoff (eV) | Cell | Å³/atom | k-points | Energy (eV) | Band edges on its mesh (eV) | Pressure (GPa) | Largest force (eV/Å) |
| --- | --- | --- | --- | --- | --- | --- | --- | --- | --- |
| Our DFT code | r2scan+rvv10 (spin) | 420 | Ni4Fe5O2F14 | 11.454 | 38 | −58277.09303 | 9.2692 9.8912 | −1.078 | 0.3994 |
| Our DFT code | r2scan+rvv10 (spin) | 420 | Ni4Fe5O2F14 | 11.454 | 38 | −58276.65941 | 9.1970 9.8481 | −0.184 | 0.0292 |
| Our DFT code | r2scan+rvv10 (spin) | 420 | Ni4Fe5O2F14 | 11.454 | 38 | −58276.88583 | 9.2324 9.8938 | −0.709 | 0.3305 |
| Our DFT code | r2scan+rvv10 (spin) | 420 | Ni4Fe5O2F14 | 11.454 | 38 | −58276.81544 | 9.2623 9.8820 | −0.508 | 0.1293 |
| Our DFT code | r2scan+rvv10 (spin) | 420 | Ni4Fe5O2F14 | 11.454 | 38 | −58276.71685 | 9.1957 9.8484 | −0.330 | 0.0694 |
| Our DFT code | r2scan+rvv10 (spin) | 420 | Ni4Fe5O2F14 | 11.454 | 38 | −58276.83516 | 9.2333 9.8756 | −0.582 | 0.3289 |
| Our DFT code | r2scan+rvv10 (spin) | 420 | Ni4Fe5O2F14 | 11.454 | 38 | −58277.02663 | 9.2641 9.8815 | −0.911 | 0.3892 |
| Our DFT code | r2scan+rvv10 (spin) | 420 | Ni4Fe5O2F14 | 11.454 | 38 | −58276.85041 | 9.2523 9.8756 | −0.603 | 0.1210 |
| Our DFT code | r2scan+rvv10 (spin) | 420 | Ni4Fe5O2F14 | 11.454 | 38 | −58276.81745 | 9.1988 9.8627 | −0.532 | 0.0759 |
| Our DFT code | r2scan+rvv10 (spin) | 420 | Ni4Fe5O2F14 | 11.454 | 38 | −58276.86436 | 9.2448 9.8642 | −0.639 | 0.1216 |
| Our DFT code | r2scan+rvv10 (spin) | 420 | Ni4Fe5O2F14 | 11.454 | 38 | −58276.86263 | 9.0382 9.8752 | −0.620 | 0.2737 |
| Our DFT code | r2scan+rvv10 (spin) | 420 | Ni4Fe5O2F14 | 11.454 | 38 | −58276.77120 | 9.0820 9.8810 | −0.502 | 0.2350 |
| Our DFT code | r2scan+rvv10 (non-collinear) | 420 | Ni4Fe5O2F14 | 11.454 | 38 | −58277.04385 | 9.2711 9.8963 |  |  |
| Our DFT code | r2scan+rvv10 (non-collinear) | 420 | Ni4Fe5O2F14 | 11.454 | 38 | −58276.91035 | 9.1068 9.9350 |  |  |
